# A shear to the peak of the stress for F1-1: AlAg10B5Se6S8

Its self-consistent runs, the preliminary ones and those for corrections included. Energies and band edges depend on the cutoff and k-points, and different programs and functionals share no zero. A gap that is reported also takes in k-points off these meshes
| Program | Functional | Cutoff (eV) | Cell | Å³/atom | k-points | Energy (eV) | Band edges on its mesh (eV) | Pressure (GPa) | Largest force (eV/Å) |
| --- | --- | --- | --- | --- | --- | --- | --- | --- | --- |
| Our DFT code | r2scan+rvv10 | 500 | Ag10Al1B5Se6S8 | 19.694 | 10 | −117456.08385 | 8.6117 9.8159 | 0.002 | 0.0066 |
| Our DFT code | r2scan+rvv10 | 500 | Ag10Al1B5Se6S8 | 19.694 | 38 | −117456.08844 | 8.5743 9.8159 | 0.001 | 0.0070 |
| Our DFT code | r2scan+rvv10 | 500 | Ag10Al1B5Se6S8 | 19.694 | 18 | −117456.08236 | 8.5466 9.8158 | 0.014 | 0.0013 |
| Our DFT code | r2scan+rvv10 | 500 | Ag10Al1B5Se6S8 | 19.890 | 18 | −117456.06841 | 8.3820 9.6668 | −0.495 | 0.0006 |
| Our DFT code | r2scan+rvv10 | 500 | Ag10Al1B5Se6S8 | 19.890 | 18 | −117456.07055 | 8.3885 9.6764 | −0.412 | 0.0010 |
| Our DFT code | r2scan+rvv10 | 500 | Ag10Al1B5Se6S8 | 19.890 | 18 | −117456.07150 | 8.3900 9.6675 | −0.392 | 0.0017 |
| Our DFT code | r2scan+rvv10 | 500 | Ag10Al1B5Se6S8 | 19.694 | 18 | −117456.07543 | 8.5449 9.8076 | 0.023 | 0.0015 |
| Our DFT code | r2scan+rvv10 | 500 | Ag10Al1B5Se6S8 | 19.694 | 18 | −117456.08108 | 8.5425 9.8138 | −0.019 | 0.0011 |
| Our DFT code | r2scan+rvv10 | 500 | Ag10Al1B5Se6S8 | 19.693 | 18 | −117456.08310 | 8.5462 9.8185 | 0.002 | 0.0012 |
| Our DFT code | r2scan+rvv10 | 500 | Ag10Al1B5Se6S8 | 19.691 | 18 | −117456.01513 | 8.5203 9.8212 | 0.024 | 0.0006 |
| Our DFT code | r2scan+rvv10 | 500 | Ag10Al1B5Se6S8 | 19.701 | 18 | −117456.01540 | 8.5119 9.8144 | 0.001 | 0.0015 |
| Our DFT code | r2scan+rvv10 | 500 | Ag10Al1B5Se6S8 | 19.710 | 18 | −117455.81545 | 8.5014 9.7893 | 0.048 | 0.0010 |
| Our DFT code | r2scan+rvv10 | 500 | Ag10Al1B5Se6S8 | 19.726 | 18 | −117455.81678 | 8.4968 9.7800 | 0.004 | 0.0022 |
| Our DFT code | r2scan+rvv10 | 500 | Ag10Al1B5Se6S8 | 19.727 | 18 | −117455.81705 | 8.4940 9.7783 | 0.000 | 0.0016 |
| Our DFT code | r2scan+rvv10 | 500 | Ag10Al1B5Se6S8 | 19.752 | 18 | −117455.51326 | 8.5135 9.7105 | −0.011 | 0.0007 |
| Our DFT code | r2scan+rvv10 | 500 | Ag10Al1B5Se6S8 | 19.757 | 18 | −117455.51580 | 8.5040 9.6985 | 0.026 | 0.0009 |
| Our DFT code | r2scan+rvv10 | 500 | Ag10Al1B5Se6S8 | 19.767 | 18 | −117455.51577 | 8.4966 9.6903 | −0.000 | 0.0012 |
| Our DFT code | r2scan+rvv10 | 500 | Ag10Al1B5Se6S8 | 19.807 | 18 | −117455.18659 | 8.5855 9.6145 | 0.304 | 0.0006 |
| Our DFT code | r2scan+rvv10 | 500 | Ag10Al1B5Se6S8 | 19.939 | 18 | −117455.20669 | 8.5018 9.5133 | −0.113 | 0.0015 |
| Our DFT code | r2scan+rvv10 | 500 | Ag10Al1B5Se6S8 | 19.905 | 18 | −117455.20975 | 8.5214 9.5415 | −0.006 | 0.0013 |
| Our DFT code | r2scan+rvv10 | 500 | Ag10Al1B5Se6S8 | 19.747 | 18 | −117455.67854 | 8.4821 9.7378 | −0.011 | 0.0015 |
| Our DFT code | r2scan+rvv10 | 500 | Ag10Al1B5Se6S8 | 19.741 | 18 | −117455.67904 | 8.4861 9.7415 | 0.000 | 0.0011 |
| Our DFT code | r2scan+rvv10 | 500 | Ag10Al1B5Se6S8 | 19.837 | 18 | −117455.36035 | 8.5643 9.5918 | 0.131 | 0.0007 |
| Our DFT code | r2scan+rvv10 | 500 | Ag10Al1B5Se6S8 | 19.897 | 18 | −117455.36178 | 8.5250 9.5465 | −0.029 | 0.0012 |
| Our DFT code | r2scan+rvv10 | 500 | Ag10Al1B5Se6S8 | 19.890 | 18 | −117455.36200 | 8.5289 9.5525 | −0.000 | 0.0018 |
| Our DFT code | r2scan+rvv10 | 500 | Ag10Al1B5Se6S8 | 19.754 | 18 | −117455.60026 | 8.4871 9.7187 | −0.006 | 0.0008 |
| Our DFT code | r2scan+rvv10 | 500 | Ag10Al1B5Se6S8 | 19.751 | 18 | −117455.60036 | 8.4899 9.7207 | −0.001 | 0.0019 |
| Our DFT code | r2scan+rvv10 | 500 | Ag10Al1B5Se6S8 | 19.829 | 18 | −117455.43087 | 8.5690 9.5941 | 0.125 | 0.0010 |
| Our DFT code | r2scan+rvv10 | 500 | Ag10Al1B5Se6S8 | 19.888 | 18 | −117455.43496 | 8.5087 9.5254 | 0.076 | 0.0013 |
| Our DFT code | r2scan+rvv10 | 500 | Ag10Al1B5Se6S8 | 20.055 | 18 | −117455.42282 | 8.3560 9.3841 | −0.368 | 0.0006 |
| Our DFT code | r2scan+rvv10 | 500 | Ag10Al1B5Se6S8 | 19.928 | 18 | −117455.44027 | 8.4567 9.4853 | 0.002 | 0.0012 |
| Our DFT code | r2scan+rvv10 | 500 | Ag10Al1B5Se6S8 | 19.926 | 18 | −117455.43977 | 8.4589 9.4868 | −0.002 | 0.0018 |
